# A search for the first reaction for F1-1: BaReMo5

Its self-consistent runs, the preliminary ones and those for corrections included. Energies and band edges depend on the cutoff and k-points, and different programs and functionals share no zero
| Program | Functional | Cutoff (eV) | Cell | Å³/atom | k-points | Energy (eV) | Pressure (GPa) | Largest force (eV/Å) |
| --- | --- | --- | --- | --- | --- | --- | --- | --- |
| VASP | r2scan+rvv10 (spin) | 500 | Re24Mo5 | 15.180 | 4 | −1426.47902 |  | 0.2404 |
| VASP | r2scan+rvv10 | 600 | Re24Mo5 | 15.059 | 4 | −1426.83970 | 0.002 | 0.0057 |
| VASP | r2scan+rvv10 (spin) | 500 | Re24Mo5 | 15.059 | 8 | −1426.44969 |  | 0.0378 |
| VASP | r2scan+rvv10 | 500 | Re24Mo5 | 15.059 | 8 | −1426.44972 |  | 0.0390 |
| VASP | r2scan+rvv10 | 600 | Re24Mo5 | 15.059 | 10 | −1426.73277 | −0.006 | 0.0755 |
| VASP | r2scan+rvv10 (spin) | 500 | Li1F3 | 11.121 | 16 | −18.66044 |  | 0.1410 |
| VASP | r2scan+rvv10 | 600 | Li1F3 | 10.552 | 10 | −18.66718 | −0.050 | 0.0017 |
| VASP | r2scan+rvv10 | 600 | Li1F3 | 10.552 | 58 | −18.66886 | −0.058 | 0.0031 |
| VASP | r2scan+rvv10 (spin) | 500 | Li4F3 | 9.620 | 14 | −43.44792 |  | 0.6226 |
| VASP | r2scan+rvv10 | 600 | Li4F3 | 9.490 | 20 | −43.52437 | −0.055 | 0.0113 |
| VASP | r2scan+rvv10 | 600 | Li4F3 | 9.490 | 88 | −43.51626 | −0.279 | 0.0108 |
| VASP | r2scan+rvv10 (spin) | 500 | Li1F1 | 8.176 | 20 | −13.27824 |  | 0.0000 |
| VASP | r2scan+rvv10 | 600 | Li1F1 | 7.865 | 16 | −13.28396 | 0.098 | 0.0000 |
| VASP | r2scan+rvv10 | 600 | Li1F1 | 7.865 | 56 | −13.28395 | −0.220 | 0.0000 |
| VASP | r2scan+rvv10 (spin) | 500 | Li2F2 | 9.887 | 21 | −26.37301 |  | 0.0096 |
| VASP | r2scan+rvv10 | 600 | Li2F2 | 9.807 | 15 | −26.37538 | 0.015 | 0.0049 |
| VASP | r2scan+rvv10 | 600 | Li2F2 | 9.807 | 56 | −26.37534 | −0.107 | 0.0024 |
| VASP | r2scan+rvv10 (spin) | 500 | Li1F1 | 8.054 | 20 | −12.66042 |  | 0.0000 |
| VASP | r2scan+rvv10 | 600 | Li1F1 | 7.894 | 19 | −12.66759 | 0.078 | 0.0000 |
| VASP | r2scan+rvv10 | 600 | Li1F1 | 7.894 | 60 | −12.66755 | 0.007 | 0.0000 |
| VASP | r2scan+rvv10 (spin) | 500 | Ba1Li1F3 | 12.611 | 10 | −59.09642 |  | 0.0000 |
| VASP | r2scan+rvv10 | 600 | Ba1Li1F3 | 12.436 | 8 | −59.09704 | −0.006 | 0.0000 |
| VASP | r2scan+rvv10 | 600 | Ba1Li1F3 | 12.436 | 28 | −59.09820 | −0.016 | 0.0000 |
